# HSE06 under pressure for F1-1: K2TlAgHg2Sb6O18

Its self-consistent runs, the preliminary ones and those for corrections included. Energies and band edges depend on the cutoff and k-points, and different programs and functionals share no zero. A gap that is reported also takes in k-points off these meshes
| Program | Functional | Cutoff (eV) | Cell | Å³/atom | k-points | Energy (eV) | Band edges on its mesh (eV) | Pressure (GPa) | Largest force (eV/Å) |
| --- | --- | --- | --- | --- | --- | --- | --- | --- | --- |
| Our DFT code | r2scan+rvv10 | 500 | K4Tl2Ag2Hg4Sb12O36 | 14.101 | 26 | −197997.70531 | 9.0101 10.6541 | −0.498 | 0.0012 |
| Our DFT code | r2scan+rvv10 | 500 | K4Tl2Ag2Hg4Sb12O36 | 14.243 | 26 | −197997.61960 | 8.8264 10.3975 | −1.745 | 0.0013 |
| Our DFT code | r2scan+rvv10 | 500 | K4Tl2Ag2Hg4Sb12O36 | 14.243 | 26 | −197997.62413 | 8.8308 10.3982 | −1.783 | 0.0012 |
| Our DFT code | r2scan+rvv10 | 500 | K4Tl2Ag2Hg4Sb12O36 | 14.243 | 26 | −197997.61634 | 8.8309 10.3971 | −1.821 | 0.0016 |
| Our DFT code | r2scan+rvv10 | 500 | K4Tl2Ag2Hg4Sb12O36 | 14.101 | 26 | −197997.66278 | 9.0128 10.6551 | −0.508 | 0.0006 |
| Our DFT code | r2scan+rvv10 | 500 | K4Tl2Ag2Hg4Sb12O36 | 14.101 | 26 | −197997.67391 | 9.0141 10.6535 | −0.506 | 0.0010 |
| Our DFT code | r2scan+rvv10 | 500 | K4Tl2Ag2Hg4Sb12O36 | 14.101 | 26 | −197997.66213 | 9.0108 10.6574 | −0.495 | 0.0012 |
| Our DFT code | r2scan+rvv10 | 500 | K4Tl2Ag2Hg4Sb12O36 | 13.822 | 26 | −197997.61587 | 9.3801 11.1747 | 2.262 | 0.0011 |
| Our DFT code | r2scan+rvv10 | 500 | K4Tl2Ag2Hg4Sb12O36 | 14.386 | 26 | −197997.51537 | 8.6491 10.1448 | −3.013 | 0.0024 |
| Our DFT code | hse06 | 500 | K4Tl2Ag2Hg4Sb12O36 | 14.101 | 4 | −197772.77632 | 8.5351 10.8582 |  |  |
| Our DFT code | r2scan+rvv10 | 500 | K4Tl2Ag2Hg4Sb12O36 | 13.822 | 10 | −197997.61567 | 9.3801 11.1747 |  |  |
| Our DFT code | r2scan+rvv10 | 500 | K4Tl2Ag2Hg4Sb12O36 | 14.101 | 7 | −197997.70585 | 8.9510 10.6541 |  |  |
| Our DFT code | r2scan+rvv10 | 500 | K4Tl2Ag2Hg4Sb12O36 | 14.386 | 7 | −197997.51600 | 8.5919 10.1448 |  |  |
| Our DFT code | hse06 | 500 | K4Tl2Ag2Hg4Sb12O36 | 13.822 | 4 | −197772.59913 | 8.8913 11.3874 |  |  |
| Our DFT code | hse06 | 500 | K4Tl2Ag2Hg4Sb12O36 | 14.101 | 4 | −197772.80174 | 8.5200 10.8538 |  |  |
| Our DFT code | hse06 | 500 | K4Tl2Ag2Hg4Sb12O36 | 14.386 | 4 | −197772.72218 | 8.1567 10.3306 |  |  |
